# Phonons of NbPt in DFT: SrNb5Pt3

Calculated with VASP (r²SCAN+rVV10) and phonopy.

## The displacements

| Run | Atom | Displacement (Å) | Energy above the undisplaced cell (meV) | Restoring force over displacement (eV/Å²) | Electronic steps |
| --- | --- | --- | --- | --- | --- |
| 1 | Nb 1 | 0.0138 0.0103 0.0102 | 2.52 | 12.548 | 22 |
| 2 | Pt 25 | 0.0138 0.0103 0.0102 | 2.54 | 12.730 | 16 |
| 3 | Nb 1 | −0.0138 −0.0103 −0.0102 | 2.51 | 12.542 | 18 |
| 4 | Pt 25 | −0.0138 −0.0103 −0.0102 | 2.54 | 12.713 | 22 |

## The run that the report quotes

```
DAV:  10    -0.188203138781E+04    0.11241E-02   -0.39617E-03 43624   0.179E-01    0.507E-01
DAV:  11    -0.188203132884E+04    0.58963E-04   -0.69429E-04 44616   0.793E-02    0.437E-01
DAV:  12    -0.188203125936E+04    0.69488E-04   -0.32446E-04 42880   0.562E-02    0.324E-01
DAV:  13    -0.188203127173E+04   -0.12372E-04   -0.10142E-04 46408   0.364E-02    0.213E-01
DAV:  14    -0.188203127131E+04    0.41554E-06   -0.63326E-05 43240   0.290E-02    0.130E-01
DAV:  15    -0.188203124220E+04    0.29113E-04   -0.42569E-05 40112   0.175E-02    0.858E-02
DAV:  16    -0.188203124288E+04   -0.68167E-06   -0.55813E-06 25424   0.728E-03
   1 F= -.18820312E+04 E0= -.18819613E+04  d E =-.139939E+00
```

```
  FREE ENERGIE OF THE ION-ELECTRON SYSTEM (eV)
  ---------------------------------------------------
  free  energy   TOTEN  =     -1882.03124288 eV

  energy  without entropy=    -1881.89130419  energy(sigma->0) =    -1881.96127353
 POSITION                                       TOTAL-FORCE (eV/Angst)
 -----------------------------------------------------------------------------------
      6.97473      1.39495     -6.16830         0.013983      0.013426      0.034828
      4.18484      1.39495      2.05610         0.006282      0.001147      0.000526
      6.97473      1.39495      2.05610        -0.000041      0.000609      0.001272
      9.76462      1.39495      2.05610        -0.002286      0.005408      0.006718
      6.97473      4.18484     -6.16830         0.000674      0.005153      0.000579
      4.18484      4.18484      2.05610        -0.001084      0.001596      0.000823
      6.97473      4.18484      2.05610         0.001049     -0.001100      0.000439
      9.76462      4.18484      2.05610        -0.000729      0.002401      0.001175
     12.55451      6.97473      2.05610         0.002427     -0.000067     -0.000516
      9.76462      6.97473     -6.16830         0.002556      0.002631     -0.012717
      6.97473      6.97473      2.05610         0.008624     -0.004788      0.014139
      9.76462      6.97473      2.05610         0.003654     -0.000581     -0.001048
      6.97473      1.39495     -2.05610         0.003327     -0.000760     -0.001055
      9.76462      1.39495     -2.05610         0.007760     -0.004918      0.013665
      6.97473      1.39495      6.16830         0.003247      0.002194     -0.012959
      4.18484      1.39495     -2.05610         0.002173      0.000166     -0.000506
      6.97473      4.18484     -2.05610        -0.000816      0.002328      0.000795
      9.76462      4.18484     -2.05610         0.000941     -0.000550      0.000469
      6.97473      4.18484      6.16830        -0.000800      0.001574      0.000911
      4.18484      4.18484     -2.05610         0.000567      0.004305      0.000316
      6.97473      6.97473     -2.05610        -0.001823      0.005440      0.006180
      9.76462      6.97473     -2.05610         0.000020      0.000767      0.001236
     12.55451      6.97473     -2.05610         0.005333      0.001436      0.000915
      9.76462      6.97473      6.16830         0.012298      0.011821      0.031639
      0.01378      0.01034      0.01016        -0.193751     -0.144092     -0.091778
      2.78989      0.00000      0.00000         0.055951      0.004371     -0.005666
      5.57978      0.00000      0.00000        -0.004276     -0.000753      0.001840
      8.36967      0.00000      0.00000         0.052524      0.003899     -0.006155
     11.15956      2.78989     -0.00000         0.006461      0.041198     -0.004911
      2.78989      2.78989     -0.00000         0.004744      0.005868     -0.000332
      5.57978      2.78989      0.00000        -0.001715     -0.002122     -0.000662
      8.36967      2.78989      0.00000        -0.002303     -0.003287     -0.000208
     11.15956      5.57978      0.00000        -0.001011     -0.001979     -0.001473
     13.94945      5.57978     -0.00000         0.004621      0.005893     -0.000494
      5.57978      5.57978     -0.00000         0.006107      0.039160     -0.004400
      8.36967      5.57978     -0.00000        -0.002464     -0.003409     -0.000038
      5.57978      0.00000     -4.11220         0.000218      0.000209      0.004151
      2.78989      0.00000      4.11220         0.002871     -0.000409      0.002935
      5.57978      0.00000      4.11220         0.000135     -0.000063      0.004922
      2.78989      0.00000     -4.11220         0.001720     -0.000443      0.002051
      5.57978      2.78989     -4.11220        -0.000778      0.001784      0.002481
      8.36967      2.78989     -4.11220         0.003393      0.000519      0.003731
      5.57978      2.78989      4.11220        -0.000334      0.000356      0.000822
      8.36967      2.78989      4.11220        -0.000821      0.000718     -0.000915
     11.15956      5.57978      4.11220        -0.000807      0.001856      0.003044
      8.36967      5.57978     -4.11220        -0.000776      0.000640     -0.001523
     11.15956      5.57978     -4.11220        -0.000550      0.000285      0.000726
      8.36967      5.57978      4.11220         0.003508      0.000161      0.004026
 -----------------------------------------------------------------------------------
    total drift:                                0.000236     -0.000141     -0.000261
```

## Frequencies at the wave vectors that the supercell holds, in THz

(0.000, −0.333, 0.000): 2.48 3.00 4.13 4.66 5.78 6.48

(0.000, 0.000, 0.500): 2.71 2.75 3.97 4.23 4.26 7.18

(−0.250, −0.167, −0.250): 2.81 3.33 3.95 4.82 5.68 6.09

(0.500, 0.000, 0.500): 2.91 3.21 3.30 3.35 6.29 7.72

(0.500, −0.333, 0.000): 2.93 4.76 4.78 5.22 6.22 7.86

(0.000, −0.333, 0.500): 3.02 3.28 3.55 3.60 6.11 6.42

(0.500, 0.333, 0.500): 3.06 4.78 4.81 6.25 6.35 7.72

(0.500, 0.000, 0.000): 3.09 3.19 3.45 5.33 5.44 8.28

(−0.250, 0.500, −0.250): 3.23 4.32 4.58 5.53 5.90 7.79

Further known sources of error: the electrons' incomplete convergence.
